# A search for the voltage window for S1: MgTiH2N

Its self-consistent runs, the preliminary ones and those for corrections included. Energies and band edges depend on the cutoff and k-points, and different programs and functionals share no zero
| Program | Functional | Cutoff (eV) | Cell | Å³/atom | k-points | Energy (eV) | Pressure (GPa) | Largest force (eV/Å) |
| --- | --- | --- | --- | --- | --- | --- | --- | --- |
| VASP | r2scan+rvv10 (spin) | 500 | Mg2H4 | 9.995 | 15 | −23.35599 |  | 0.0082 |
| VASP | r2scan+rvv10 | 600 | Mg2H4 | 9.930 | 12 | −23.37812 | 0.003 | 0.0008 |
| VASP | r2scan+rvv10 | 600 | Mg2H4 | 9.930 | 45 | −23.37317 | −0.098 | 0.0004 |
| VASP | r2scan+rvv10 (spin) | 500 | Ti1N1 | 9.537 | 16 | −27.94868 |  | 0.0000 |
| VASP | r2scan+rvv10 | 600 | Ti1N1 | 9.415 | 47 | −27.94962 | 0.176 | 0.0000 |
| VASP | r2scan+rvv10 (spin) | 500 | Ti1N1 | 9.415 | 84 | −27.94027 |  | 0.0000 |
| VASP | r2scan+rvv10 | 500 | Ti1N1 | 9.415 | 84 | −27.94027 |  | 0.0000 |
| VASP | r2scan+rvv10 | 600 | Ti1N1 | 9.415 | 195 | −27.94823 | 0.200 | 0.0000 |
| VASP | r2scan+rvv10 (spin) | 500 | Mg15Ti1 | 22.083 | 6 | −74.16818 |  | 0.1269 |
| VASP | r2scan+rvv10 (spin) | 600 | Mg15Ti1 | 21.952 | 8 | −74.75390 | 0.009 | 0.0042 |
| VASP | r2scan+rvv10 | 500 | Mg15Ti1 | 21.952 | 15 | −74.52175 |  | 0.1887 |
| VASP | r2scan+rvv10 (spin) | 500 | Mg15Ti1 | 21.952 | 15 | −74.59289 |  | 0.0806 |
| VASP | r2scan+rvv10 (spin) | 500 | Mg30Ti2 | 21.952 | 24 | −149.28174 |  | 0.0632 |
| VASP | r2scan+rvv10 (spin) | 500 | Mg15Ti1 | 21.952 | 21 | −74.57956 |  | 0.0623 |
| VASP | r2scan+rvv10 (spin) | 600 | Mg30Ti2 | 21.952 | 20 | −149.32830 | 0.030 | 0.0912 |
| VASP | r2scan+rvv10 (spin) | 500 | Mg3N1H3 | 10.385 | 8 | −35.35264 |  | 0.0000 |
| VASP | r2scan+rvv10 | 600 | Mg3N1H3 | 10.397 | 8 | −35.36632 | −0.007 | 0.0000 |
| VASP | r2scan+rvv10 | 600 | Mg3N1H3 | 10.397 | 19 | −35.35937 | −0.002 | 0.0000 |
